# Charges and bonding: Be2VBr8, polymorph S65

The nominal charges in Be2VBr8 are Be +2, V +4 and Br -1.

Charges and bonding of Be2VBr8 in polymorph S65
Structure: S65 (P21212), 22 atoms
Spins: parallel, the lowest order found in this cell; U − J: V 1.9 eV, as calculated in VASP for this composition, chosen within the range tried to match half of HSE06's gap
Method: Bader basins of the density in r²SCAN+U with rVV10, by critic2

Bader charges (e) and basin volumes (Å³), as each element's mean (± is the change with lighter settings, and at least 0.01)
Be: +1.67 ± 0.01, nominal charge +2, volume 2.2
V: +1.69 ± 0.01, nominal charge +4, volume 10.8
Br: -0.63 ± 0.01, nominal charge -1, volume 38.5, sites from -0.83 to -0.42
Nominal charges are assumed with the formula, for every polymorph alike, and need not be this structure's oxidation states

Hirshfeld charges (e), as each element's mean
Be +0.12, V +0.31, Br -0.07

Least density on the line between neighbours (e/Å³), as a mean, with their mean distance and the ELF there
V–Br: 0.64 at 2.28 Å, ELF 0.35
Be–Br: 0.33 at 2.19 Å, ELF 0.65
Only the outer shell of Be counts in this ELF, which raises it beside that element even where a bond is ionic. A high value there doesn't show covalent bonding.

Range of the smooth density's electrostatic energy at the nuclei, among each element's sites (eV; not core levels: no exchange, correlation or one-centre terms)
Be 0.00, V 0.00, Br 0.03

Moments of 0.1 μB or more, in spheres (radii V 1.04 Å; the spin outside is missed, so projected moments can be larger)
V +0.99, +0.99

Wall time and hardware
r²SCAN+rVV10+U, self-consistent (for the charges), in VASP at 600 eV, 22 atoms of S65 (P21212), 9 k-points, 96 bands: 1337 s on 16 CPU cores (AMD EPYC)
r²SCAN+rVV10+U, ELF of converged orbitals (for the charges), in VASP at 600 eV, 22 atoms of S65 (P21212), 9 k-points, 96 bands: 12 s on 16 CPU cores (AMD EPYC)
r²SCAN+U, self-consistent (for the charges' error bars), in VASP at 500 eV, 22 atoms of S65 (P21212), 4 k-points, 96 bands: 103 s on 16 CPU cores (AMD EPYC)
HSE06, self-consistent from converged r²SCAN+U orbitals (for the charges' error bars; the 2 passes that it took to settle the electrons), in VASP at 500 eV, 22 atoms of S65 (P21212), 4 k-points, 88 bands: 2133 s on 16 CPU cores (AMD EPYC)
Bader basins in critic2, 22 atoms of S65 (P21212), grid 80×80×320: 6.7 s with 16 CPU threads (AMD EPYC)
Hirshfeld charges in critic2, 22 atoms of S65 (P21212), grid 80×80×320: 10.9 s with 16 CPU threads (AMD EPYC)
